# The filling of voids for F1-1: Na2Li3In2Cu3Ag2Sn4S2O12

Its self-consistent runs, the preliminary ones and those for corrections included. Energies and band edges depend on the cutoff and k-points, and different programs and functionals share no zero
| Program | Functional | Cutoff (eV) | Cell | Å³/atom | k-points | Energy (eV) | Pressure (GPa) | Largest force (eV/Å) |
| --- | --- | --- | --- | --- | --- | --- | --- | --- |
| VASP | r2scan+rvv10 (spin) | 500 | Na2Li3Ag2Cu3In2Sn4O12S2 | 14.093 | 7 | −356.98804 |  | 0.0685 |
| VASP | r2scan+rvv10 | 600 | Na2Li3Ag2Cu3In2Sn4O12S2 | 14.088 | 7 | −357.02982 | 0.002 | 0.0339 |
| VASP | r2scan+rvv10 | 600 | Na2Li3Ag2Cu3In2Sn4O12S2 | 14.088 | 36 | −357.02604 | 0.026 | 0.0261 |
| VASP | r2scan+rvv10 (spin) | 500 | Na2Li3Ag2Cu3In2Sn4O12S2H1 | 13.758 | 7 | −359.48606 |  | 0.9258 |
| VASP | r2scan+rvv10 | 600 | Na2Li3Ag2Cu3In2Sn4O12S2H1 | 13.693 | 13 | −359.93405 | 0.059 | 0.0159 |
| VASP | r2scan+rvv10 (spin) | 500 | Na2Li3Ag2Cu3In2Sn4O12S2H1 | 13.799 | 7 | −359.33818 |  | 1.1826 |
| VASP | r2scan+rvv10 | 600 | Na2Li3Ag2Cu3In2Sn4O12S2H1 | 13.896 | 13 | −359.58449 | 0.084 | 0.0324 |
| VASP | r2scan+rvv10 (spin) | 500 | Na2Li3Ag2Cu3In2Sn4O12S2H1 | 13.693 | 7 | −359.91634 |  | 0.0666 |
| VASP | r2scan+rvv10 (spin) | 600 | Na2Li3Ag2Cu3In2Sn4O12S2H1 | 13.688 | 28 | −359.95512 | −0.027 | 0.0076 |
| VASP | r2scan+rvv10 | 500 | Na2Li3Ag2Cu3In2Sn4O12S2H1 | 13.688 | 28 | −359.89403 |  | 0.0785 |
| VASP | r2scan+rvv10 (spin) | 500 | Na2Li3Ag2Cu3In2Sn4O12S2H1 | 13.688 | 28 | −359.91565 |  | 0.0348 |
| VASP | r2scan+rvv10 (spin) | 600 | Na2Li3Ag2Cu3In2Sn4O12S2H1 | 13.688 | 62 | −359.94705 | 0.119 | 0.0659 |
| VASP | r2scan+rvv10 (spin) | 600 | Na2Li3Ag2Cu3In2Sn4O12S2H1 | 13.688 | 62 | −359.95132 | 0.091 | 0.0393 |
| VASP | r2scan+rvv10 | 600 | Na2Li3Ag2Cu3In2Sn4O12S2H1 | 13.688 | 28 | −359.93530 | 0.031 | 0.0189 |
| VASP | r2scan+rvv10 | 600 | Na2Li3Ag2Cu3In2Sn4O12S2H1 | 13.688 | 62 | −359.94434 | 0.103 | 0.0469 |
| VASP | r2scan+rvv10 (spin) | 500 | Sn2O4 | 12.091 | 15 | −83.33456 |  | 0.0493 |
| VASP | r2scan+rvv10 | 600 | Sn2O4 | 12.034 | 12 | −83.33603 | −0.226 | 0.0032 |
| VASP | r2scan+rvv10 | 600 | Sn2O4 | 12.034 | 42 | −83.34061 | −0.148 | 0.0051 |
| VASP | r2scan+rvv10 (spin) | 500 | In2H2O4 | 9.994 | 18 | −87.36744 |  | 0.1048 |
| VASP | r2scan+rvv10 | 600 | In2H2O4 | 9.930 | 16 | −87.36784 | 0.122 | 0.0064 |
| VASP | r2scan+rvv10 | 600 | In2H2O4 | 9.930 | 54 | −87.36928 | 0.011 | 0.0068 |
| VASP | r2scan+rvv10 (spin) | 500 | Na1In1S2 | 21.059 | 10 | −45.67285 |  | 0.0413 |
| VASP | r2scan+rvv10 | 600 | Na1In1S2 | 20.640 | 8 | −45.62071 | 0.138 | 0.0192 |
| VASP | r2scan+rvv10 | 600 | Na1In1S2 | 20.640 | 35 | −45.68149 | 0.060 | 0.0417 |
| VASP | r2scan+rvv10 (spin) | 500 | Li4Sn2O6 | 9.649 | 15 | −124.83000 |  | 0.0270 |
| VASP | r2scan+rvv10 | 600 | Li4Sn2O6 | 9.570 | 10 | −124.84735 | 0.087 | 0.0088 |
| VASP | r2scan+rvv10 | 600 | Li4Sn2O6 | 9.570 | 60 | −124.85040 | 0.076 | 0.0086 |
| VASP | r2scan+rvv10 (spin) | 500 | Na3Li1Sn2O6 | 11.455 | 14 | −121.46807 |  | 0.0359 |
| VASP | r2scan+rvv10 | 600 | Na3Li1Sn2O6 | 11.305 | 10 | −121.48380 | 0.090 | 0.0090 |
| VASP | r2scan+rvv10 | 600 | Na3Li1Sn2O6 | 11.305 | 53 | −121.48602 | 0.077 | 0.0083 |
| VASP | r2scan+rvv10 (spin) | 600 | Na2Li3Ag2Cu3In2Sn4O12S2H1 | 13.688 | 62 | −359.94750 | −0.011 | 0.0575 |
